# A search for the first reaction for S2: TlPPo3

Its self-consistent runs, the preliminary ones and those for corrections included. Energies and band edges depend on the program, functional, cutoff and k-points. VASP's pressures are less well converged than its energies
| Program | Functional | Cutoff (eV) | Cell | Å³/atom | k-points | Energy (eV) | Pressure (GPa) | Largest force (eV/Å) |
| --- | --- | --- | --- | --- | --- | --- | --- | --- |
| VASP | r2scan+rvv10 (spin) | 500 | Po3 | 38.978 | 9 | −176.42415 |  | 0.1847 |
| VASP | r2scan+rvv10 | 600 | Po3 | 37.831 | 9 | −176.47221 | −0.032 | 0.0028 |
| VASP | r2scan+rvv10 | 600 | Po3 | 37.831 | 31 | −176.51426 | −0.192 | 0.0211 |
| VASP | r2scan+rvv10 (spin) | 500 | Tl8Po8 | 36.729 | 6 | −894.48234 |  | 0.0911 |
| VASP | r2scan+rvv10 | 600 | Tl8Po8 | 35.153 | 6 | −894.75648 | 0.026 | 0.0119 |
| VASP | r2scan+rvv10 | 600 | Tl8Po8 | 35.153 | 9 | −894.60685 | 0.101 | 0.0178 |
| VASP | r2scan+rvv10 | 600 | Tl8Po8 | 35.153 | 15 | −894.77607 | −0.004 | 0.0655 |
| VASP | r2scan+rvv10 | 600 | Tl8Po8 | 34.894 | 15 | −894.88982 | −0.040 | 0.0138 |
| VASP | r2scan+rvv10 (spin) | 500 | Tl32Po32 | 34.087 | 2 | −3579.14635 |  | 0.5466 |
| VASP | r2scan+rvv10 | 600 | Tl32Po32 | 34.965 | 2 | −3580.08646 | −0.010 | 0.0273 |
| VASP | r2scan+rvv10 | 600 | Tl32Po32 | 34.965 | 6 | −3579.35481 | 0.087 | 0.2055 |
| VASP | r2scan+rvv10 | 600 | Tl32Po32 | 34.965 | 11 | −3579.33018 | 0.112 | 0.1531 |
| VASP | r2scan+rvv10 (spin) | 500 | Po18Tl6 | 37.579 | 5 | −1375.94701 |  | 0.2414 |
| VASP | r2scan+rvv10 | 600 | Po18Tl6 | 36.644 | 6 | −1376.40906 | 0.008 | 0.0216 |
| VASP | r2scan+rvv10 | 600 | Po18Tl6 | 36.644 | 20 | −1375.88115 | 0.282 | 0.1108 |
| VASP | r2scan+rvv10 | 600 | Po18Tl6 | 36.923 | 20 | −1375.96107 | −0.038 | 0.0260 |
| VASP | r2scan+rvv10 (spin) | 500 | Tl4P16N28 | 11.961 | 6 | −628.32941 |  | 0.0951 |
| VASP | r2scan+rvv10 | 600 | Tl4P16N28 | 11.787 | 4 | −628.55164 | 0.059 | 0.0290 |
| VASP | r2scan+rvv10 | 600 | Tl4P16N28 | 11.787 | 15 | −628.55233 | 0.059 | 0.0272 |
| VASP | r2scan+rvv10 (spin) | 500 | Tl2P8N14 | 11.897 | 8 | −314.03626 |  | 0.1090 |
| VASP | r2scan+rvv10 | 600 | Tl2P8N14 | 11.735 | 6 | −314.13563 | 0.050 | 0.0171 |
| VASP | r2scan+rvv10 | 600 | Tl2P8N14 | 11.735 | 24 | −314.13186 | 0.050 | 0.0136 |
| VASP | r2scan+rvv10 (spin) | 500 | Tl8Po20 | 39.662 | 4 | −1598.69313 |  | 0.2154 |
| VASP | r2scan+rvv10 | 600 | Tl8Po20 | 38.019 | 4 | −1599.28463 | −0.014 | 0.0174 |
| VASP | r2scan+rvv10 | 600 | Tl8Po20 | 38.052 | 4 | −1599.28556 | −0.022 | 0.0192 |
| VASP | r2scan+rvv10 | 600 | Tl8Po20 | 38.052 | 10 | −1599.32066 | −0.021 | 0.0332 |
